# Phonons of Hg in DFT: CsAl3HgH12

Calculated with VASP (r²SCAN+rVV10) and phonopy.

## The displacements

| Run | Atom | Displacement (Å) | Energy above the undisplaced cell (meV) | Restoring force over displacement (eV/Å²) | Electronic steps |
| --- | --- | --- | --- | --- | --- |
| 1 | Hg 1 | 0.0187 −0.0071 −0.0007 | 0.68 | 3.341 | 11 |
| 2 | Hg 1 | 0.0145 0.0137 −0.0000 | 0.62 | 3.041 | 11 |
| 3 | Hg 1 | 0.0030 0.0097 0.0173 | 0.43 | 2.050 | 11 |
| 4 | Hg 1 | −0.0187 0.0071 0.0007 | 0.68 | 3.346 | 11 |
| 5 | Hg 1 | −0.0145 −0.0137 0.0000 | 0.62 | 3.042 | 11 |
| 6 | Hg 1 | −0.0030 −0.0097 −0.0173 | 0.43 | 2.049 | 11 |

## The run that the report quotes

```
DAV:   5    -0.116876344784E+04    0.61091E-03   -0.10772E-03 23174   0.109E-01    0.757E-02
DAV:   6    -0.116876340797E+04    0.39875E-04   -0.11459E-04 26360   0.380E-02    0.413E-02
DAV:   7    -0.116876344028E+04   -0.32317E-04   -0.18149E-05 21644   0.149E-02    0.187E-02
DAV:   8    -0.116876345712E+04   -0.16841E-04   -0.32528E-06 14432   0.985E-03    0.587E-03
DAV:   9    -0.116876345813E+04   -0.10079E-05   -0.38522E-07 10816   0.365E-03    0.314E-03
DAV:  10    -0.116876345607E+04    0.20658E-05   -0.14063E-07 10712   0.295E-03    0.828E-04
DAV:  11    -0.116876345560E+04    0.46774E-06   -0.63313E-08 10618   0.189E-03
   1 F= -.11687635E+04 E0= -.11687477E+04  d E =-.315854E-01
```

```
  FREE ENERGIE OF THE ION-ELECTRON SYSTEM (eV)
  ---------------------------------------------------
  free  energy   TOTEN  =     -1168.76345560 eV

  energy  without entropy=    -1168.73187023  energy(sigma->0) =    -1168.74766291
 POSITION                                       TOTAL-FORCE (eV/Angst)
 -----------------------------------------------------------------------------------
      8.39756     -3.17493     -0.33300         0.067727     -0.010355      0.001014
      2.93453     -0.01194     -0.08438        -0.036428     -0.001510      0.000607
      5.86906     -0.02388     -0.16877         0.000870      0.002650      0.000057
      8.80359     -0.03582     -0.25315         0.003967      0.003520     -0.000016
      3.32187      3.13424     -0.00380        -0.000778     -0.000706      0.000150
      6.25640      3.12230     -0.08818         0.003946      0.003607      0.000142
      9.19093      3.11036     -0.17257         0.000898      0.002452     -0.000035
     12.12546      3.09842     -0.25695        -0.039616     -0.001776      0.000794
      0.46771      1.53201      2.73347         0.002045     -0.000974      0.000591
      3.40224      1.52007      2.64908        -0.000390     -0.000227     -0.000354
      6.33678      1.50813      2.56470         0.000261      0.000024     -0.000203
      9.27131      1.49619      2.48031         0.000813     -0.000120      0.000132
      3.78958      4.66625      2.72967        -0.001134     -0.000539      0.001094
      6.72411      4.65431      2.64529         0.001942      0.001072     -0.003891
      9.65864      4.64237      2.56090        -0.001674      0.000684     -0.001238
     12.59317      4.63043      2.47652        -0.002169      0.000988      0.002425
      0.93543      3.06402      5.46694         0.002120     -0.000872      0.000850
      3.86996      3.05208      5.38255        -0.002250      0.001075      0.002325
      6.80449      3.04014      5.29817        -0.001742      0.000786     -0.001318
      9.73902      3.02820      5.21378         0.002049      0.001026     -0.003776
      4.25729      6.19826      5.46314        -0.001345     -0.000459      0.001030
      7.19182      6.18632      5.37875         0.000890     -0.000069      0.000048
     10.12635      6.17438      5.29437         0.000417      0.000083     -0.000105
     13.06089      6.16244      5.20998        -0.000421     -0.000360     -0.000324
 -----------------------------------------------------------------------------------
    total drift:                               -0.000217      0.000074     -0.000196
```

## Frequencies at the wave vectors that the supercell holds, in THz

(0.000, 0.000, −0.333): 0.23 0.83 2.34

(−0.375, −0.125, 0.000): 0.51 0.89 3.05

(0.250, −0.250, 0.000): 0.64 1.69 2.13

(0.375, 0.125, 0.333): 0.68 1.69 2.88

(−0.125, −0.375, −0.333): 0.70 0.79 2.22

(0.250, −0.250, −0.333): 0.75 1.89 2.11

(−0.125, −0.375, 0.000): 0.80 0.93 2.44

(0.500, 0.500, 0.000): 0.81 2.28 3.01

(0.375, 0.125, −0.333): 0.91 2.28 2.78

(−0.125, −0.375, 0.333): 1.00 2.00 2.10

(0.500, 0.500, 0.333): 1.06 1.90 3.07

(−0.250, 0.250, −0.333): 1.57 1.97 2.29
